# Local structure and the atoms' vibrations: ZnCr2CuI2Br8, polymorph F3

The nominal charges in ZnCr2CuI2Br8 are Zn +2, Cr +3, Cu +2, I -1 and Br -1.

Local structure and the atoms' vibrations of polymorph F3: near contacts, from the learned potential's harmonic phonons
Polymorph F3 is an ensemble of orderings, and the values are those of ordering F3-15 (P1, 42 atoms) alone. It stands for 46% of the weight at 300 K, which is its own and that of any other orderings that weren't calculated and are assigned to it. It is periodic, so disorder among the sites isn't included.
| Pair | Contacts in the primitive cell | Mean length (Å) | Static variance (Å²) | Thermal σ² at 20 K (Å²) | At 300 K | Range of lengths (Å) | Range of σ² at 300 K |
| --- | --- | --- | --- | --- | --- | --- | --- |
| Cr–Br | 30 | 2.506 | 0.0000 | 0.0023 | 0.0050 | 2.492 to 2.522 | 0.0047 to 0.0055 |
| Cr–I | 6 | 2.710 | 0.0001 | 0.0023 | 0.0058 | 2.694 to 2.722 | 0.0051 to 0.0063 |
| Cu–Br | 11 | 2.663 | 0.0262 | 0.0046 | 0.0229 | 2.462 to 2.910 | 0.0074 to 0.0386 |
| Cu–I from 2.57 Å | 6 | 2.606 | 0.0005 | 0.0024 | 0.0068 | 2.573 to 2.631 | 0.0059 to 0.0078 |
| Cu–I from 3.00 Å | 1 | 2.995 | 0.0000 | 0.0056 | 0.0335 | 2.995 to 2.995 | 0.0335 to 0.0335 |
| Zn–Br | 18 | 2.627 | 0.0245 | 0.0043 | 0.0228 | 2.461 to 2.983 | 0.0068 to 0.0790 |

The atoms' vibrations in ordering F3-15, where β is the reduced partition function ratio for a nominal isotope one unit heavier than the element's mean mass
| Element | Kinetic energy at 300 K (meV) | Mean force constant (N/m) | 1000 ln β per mass unit at 300 K | At 600 K |
| --- | --- | --- | --- | --- |
| Cr | 43.10 | 183 | 3.15 | 0.80 |
| Cu | 40.25 | 75 | 0.88 | 0.22 |
| Zn | 40.07 | 68 | 0.75 | 0.19 |
| Br | 40.06 | 82 | 0.61 | 0.15 |
| I | 39.54 | 78 | 0.23 | 0.06 |

Limits and warnings
The motion is harmonic, so the peaks are symmetric. These values have no error bar of their own.
The potential has no spins, so magnetic order, its heat capacity and its coupling to the lattice are left out.
In ordering F3-15 58% of the rms force at 600 K isn't harmonic, so its values at that temperature and above are rough.
For Zn in ordering F3-15 46% of the rms force isn't harmonic at 300 K, so that element's motion is rough from there.
In ordering F3-262 48% of the rms force at 600 K isn't harmonic, so its values at that temperature and above are rough.
For Zn in ordering F3-262 58% of the rms force isn't harmonic at 300 K, so that element's motion is rough from there.
In ordering F3-566 55% of the rms force at 600 K isn't harmonic, so its values at that temperature and above are rough.
For Zn in ordering F3-566 59% of the rms force isn't harmonic at 300 K, so that element's motion is rough from there.
In ordering F3-1 50% of the rms force at 600 K isn't harmonic, so its values at that temperature and above are rough.
For Zn in ordering F3-1 61% of the rms force isn't harmonic at 300 K, so that element's motion is rough from there.
No separate long-range electric term is added to the phonons, so the splitting of longitudinal from transverse optical modes is missing at Γ and rough near it.

Wall time and hardware
The phonons, the pair distributions and the neutron spectra together, in the learned potential, for ordering F3-15 (42 atoms in the cell): 40 s on one H100 and 20 CPU cores, both shared with up to five other calculations.
The phonons, the pair distributions and the neutron spectra together, in the learned potential, for ordering F3-262 (42 atoms in the cell): 49 s on one H100 and 20 CPU cores, both shared with up to five other calculations.
The phonons, the pair distributions and the neutron spectra together, in the learned potential, for ordering F3-566 (42 atoms in the cell): 40 s on one H100 and 20 CPU cores, both shared with up to five other calculations.
The phonons, the pair distributions and the neutron spectra together, in the learned potential, for ordering F3-1 (42 atoms in the cell): 38 s on one H100 and 20 CPU cores, both shared with up to five other calculations.
